# A search for the easiest hydrolysis for F2-1: SrMnAg2I8

Its self-consistent runs, the preliminary ones and those for corrections included. Energies and band edges depend on the cutoff and k-points, and different programs and functionals share no zero
| Program | Functional | Cutoff (eV) | Cell | Å³/atom | k-points | Energy (eV) | Pressure (GPa) | Largest force (eV/Å) |
| --- | --- | --- | --- | --- | --- | --- | --- | --- |
| VASP | r2scan+rvv10 (spin) | 500 | Ag4I4 | 34.133 | 8 | −174.39023 |  | 0.0677 |
| VASP | r2scan+rvv10 | 600 | Ag4I4 | 32.154 | 4 | −174.52111 | 0.019 | 0.0137 |
| VASP | r2scan+rvv10 | 600 | Ag4I4 | 32.154 | 16 | −174.55672 | −0.106 | 0.0187 |
| VASP | r2scan+rvv10 (spin) | 500 | Mn1I2 | 36.923 | 12 | −67.12734 |  | 0.0437 |
| VASP | r2scan+rvv10 (spin) | 600 | Mn1I2 | 33.829 | 7 | −67.17642 | −0.027 | 0.0048 |
| VASP | r2scan+rvv10 (spin) | 600 | Mn1I2 | 33.783 | 7 | −67.17637 | −0.005 | 0.0010 |
| VASP | r2scan+rvv10 (spin) | 500 | Mn2I4 | 33.783 | 13 | −134.33515 |  | 0.0160 |
| VASP | r2scan+rvv10 (spin) | 500 | Mn1I2 | 33.783 | 14 | −67.16608 |  | 0.0039 |
| VASP | r2scan+rvv10 (spin) | 500 | Mn1I2 | 33.783 | 12 | −67.16227 |  | 0.0032 |
| VASP | r2scan+rvv10 (spin) | 500 | Mn2I4 | 33.783 | 7 | −134.33690 |  | 0.0056 |
| VASP | r2scan+rvv10 (spin) | 500 | Mn2I4 | 33.783 | 16 | −134.33542 |  | 0.0162 |
| VASP | r2scan+rvv10 (spin) | 600 | Mn1I2 | 33.783 | 31 | −67.17980 | −0.011 | 0.0030 |
| VASP | r2scan+rvv10 (spin) | 500 | Sr4I8 | 43.413 | 6 | −296.23889 |  | 0.0494 |
| VASP | r2scan+rvv10 | 600 | Sr4I8 | 42.576 | 5 | −296.23438 | −0.005 | 0.0043 |
| VASP | r2scan+rvv10 | 600 | Sr4I8 | 42.576 | 15 | −296.26948 | −0.051 | 0.0083 |
| VASP | r2scan+rvv10 (spin) | 500 | I8Sr2 | 44.530 | 7 | −245.36999 |  | 0.0722 |
| VASP | r2scan+rvv10 | 600 | I8Sr2 | 42.942 | 7 | −245.41367 | −0.003 | 0.0056 |
| VASP | r2scan+rvv10 | 600 | I8Sr2 | 42.942 | 31 | −245.41454 | −0.010 | 0.0055 |
| VASP | r2scan+rvv10 (spin) | 500 | Ag2I4Mn1 | 38.542 | 5 | −154.11462 |  | 0.0352 |
| VASP | r2scan+rvv10 (spin) | 600 | Ag2I4Mn1 | 36.320 | 5 | −154.21439 | 0.007 | 0.0120 |
| VASP | r2scan+rvv10 (spin) | 500 | Ag4I8Mn2 | 36.320 | 5 | −308.32549 |  | 0.0127 |
| VASP | r2scan+rvv10 (spin) | 500 | Ag2I4Mn1 | 36.320 | 5 | −154.16179 |  | 0.0114 |
| VASP | r2scan+rvv10 (spin) | 500 | Ag4I8Mn2 | 36.320 | 4 | −308.32857 |  | 0.0120 |
| VASP | r2scan+rvv10 (spin) | 600 | Ag2I4Mn1 | 36.320 | 12 | −154.25640 | −0.088 | 0.0149 |
| VASP | r2scan+rvv10 | 600 | O1H2 | 650.000 | 1 | −15.06425 | −0.002 | 0.0013 |
| VASP | r2scan+rvv10 | 600 | O1H2 | 650.000 | 1 | −15.06427 | −0.002 | 0.0012 |
| VASP | r2scan+rvv10 | 600 | H1I1 | 975.000 | 1 | −27.42245 | 0.003 | 0.0047 |
| VASP | r2scan+rvv10 | 600 | H1I1 | 975.000 | 1 | −27.42405 | −0.000 | 0.0124 |
| VASP | r2scan+rvv10 (spin) | 500 | H4O8Mn4 | 8.475 | 15 | −151.80879 |  | 0.1073 |
| VASP | r2scan+rvv10 (spin) | 600 | H4O8Mn4 | 8.395 | 15 | −151.87555 | −0.057 | 0.0218 |
| VASP | r2scan+rvv10 (spin) | 600 | H4O8Mn4 | 8.395 | 64 | −151.87566 | −0.062 | 0.0228 |
| VASP | r2scan+rvv10 (spin) | 500 | H4O8Mn4 | 8.395 | 26 | −151.88794 |  | 0.2036 |
| VASP | r2scan+rvv10 (spin) | 500 | H4O8Mn4 | 8.395 | 26 | −151.82260 |  | 0.0434 |
| VASP | r2scan+rvv10 (spin) | 500 | H4O8Mn4 | 8.395 | 26 | −152.07689 |  | 0.2800 |
| VASP | r2scan+rvv10 (spin) | 500 | H8O16Mn8 | 8.395 | 19 | −304.15581 |  | 0.3482 |
| VASP | r2scan+rvv10 (spin) | 500 | H4O8Mn4 | 8.395 | 28 | −151.82282 |  | 0.0428 |
| VASP | r2scan+rvv10 (spin) | 600 | H4O8Mn4 | 8.319 | 10 | −152.15768 | −0.095 | 0.0393 |
| VASP | r2scan+rvv10 (spin) | 600 | H8O16Mn8 | 8.313 | 10 | −304.31224 | 0.133 | 0.0065 |
| VASP | r2scan+rvv10 (spin) | 500 | Sr4H4I4O4 | 22.039 | 8 | −245.26479 |  | 0.1446 |
| VASP | r2scan+rvv10 | 600 | Sr4H4I4O4 | 21.806 | 6 | −245.27956 | −0.018 | 0.0096 |
| VASP | r2scan+rvv10 | 600 | Sr4H4I4O4 | 21.806 | 18 | −245.30149 | −0.083 | 0.0127 |
